# The insertion of one atom for S777: Na2Cu4TeCl8

Its self-consistent runs, the preliminary ones and those for corrections included. Energies and band edges depend on the cutoff and k-points, and different programs and functionals share no zero
| Program | Functional | Cutoff (eV) | Cell | Å³/atom | k-points | Energy (eV) | Pressure (GPa) | Largest force (eV/Å) |
| --- | --- | --- | --- | --- | --- | --- | --- | --- |
| VASP | r2scan+rvv10 (spin) | 600 | Na4Cu8Te2Cl16Li1 | 21.588 | 10 | −276.78061 | 0.599 | 1.3728 |
| VASP | r2scan+rvv10 (spin) | 600 | Na4Cu8Te2Cl16Li1 | 21.588 | 10 | −276.78061 | 0.603 | 1.3720 |
| VASP | r2scan+rvv10 (spin) | 600 | Na4Cu8Te2Cl16Li1 | 21.588 | 10 | −276.78061 | 0.608 | 1.3729 |
| VASP | r2scan+rvv10 (spin) | 600 | Na4Cu8Te2Cl16Li1 | 21.588 | 10 | −276.78061 | 0.606 | 1.3729 |
| VASP | r2scan+rvv10 (spin) | 600 | Na4Cu8Te2Cl16Li1 | 21.608 | 10 | −277.05851 | 0.032 | 0.0212 |
| VASP | r2scan+rvv10 (spin) | 600 | Na4Cu8Te2Cl16Li1 | 21.467 | 10 | −276.97146 | 0.355 | 1.0945 |
| VASP | r2scan+rvv10 (spin) | 600 | Na4Cu8Te2Cl16Li1 | 21.467 | 10 | −276.97147 | 0.359 | 1.0950 |
| VASP | r2scan+rvv10 (spin) | 600 | Na4Cu8Te2Cl16Li1 | 21.467 | 10 | −276.96045 | 0.319 | 1.0866 |
| VASP | r2scan+rvv10 (spin) | 600 | Na4Cu8Te2Cl16Li1 | 21.484 | 10 | −277.10845 | 0.024 | 0.0398 |
| VASP | r2scan+rvv10 (spin) | 600 | Na4Cu8Te2Cl16Li1 | 21.541 | 10 | −277.10976 | −0.019 | 0.0164 |
| VASP | r2scan+rvv10 (spin) | 600 | Na4Cu8Te2Cl16Li1 | 21.541 | 26 | −277.18232 | −0.000 | 0.0352 |
| VASP | r2scan+rvv10 (spin) | 600 | Na4Cu8Te2Cl16 | 21.642 | 10 | −270.49492 | 0.008 | 0.0096 |
| VASP | r2scan+rvv10 (spin) | 600 | Na4Cu8Te2Cl16 | 21.642 | 26 | −270.57070 | 0.042 | 0.0484 |
| VASP | r2scan+rvv10 (spin) | 600 | Na4Cu8Te2Cl16 | 21.629 | 10 | −270.49455 | 0.007 | 0.0191 |
| VASP | r2scan+rvv10 (spin) | 600 | Na4Cu8Te2Cl16 | 21.629 | 26 | −270.56960 | 0.072 | 0.0444 |
